# A search for the whole electrode reaction for F1-1: Sr3Sn2Mo7O28

Its self-consistent runs, the preliminary ones and those for corrections included. Energies and band edges depend on the cutoff and k-points, and different programs and functionals share no zero
| Program | Functional | Cutoff (eV) | Cell | Å³/atom | k-points | Energy (eV) | Pressure (GPa) | Largest force (eV/Å) |
| --- | --- | --- | --- | --- | --- | --- | --- | --- |
| VASP | r2scan+rvv10 (spin) | 500 | Mo8O24 | 13.628 | 8 | −418.47208 |  | 0.2303 |
| VASP | r2scan+rvv10 | 600 | Mo8O24 | 12.760 | 5 | −418.72739 | 0.097 | 0.0212 |
| VASP | r2scan+rvv10 | 600 | Mo8O24 | 12.760 | 20 | −418.75493 | 0.045 | 0.0512 |
| VASP | r2scan+rvv10 (spin) | 500 | Sn2O4 | 12.091 | 15 | −83.33456 |  | 0.0493 |
| VASP | r2scan+rvv10 | 600 | Sn2O4 | 12.034 | 12 | −83.33603 | −0.226 | 0.0032 |
| VASP | r2scan+rvv10 | 600 | Sn2O4 | 12.034 | 42 | −83.34061 | −0.148 | 0.0051 |
| VASP | r2scan+rvv10 (spin) | 500 | Sr2Mo2O8 | 14.609 | 14 | −172.21588 |  | 0.2178 |
| VASP | r2scan+rvv10 | 600 | Sr2Mo2O8 | 14.387 | 8 | −172.25520 | 0.133 | 0.0395 |
| VASP | r2scan+rvv10 | 600 | Sr2Mo2O8 | 14.387 | 44 | −172.25638 | 0.135 | 0.0398 |
| VASP | r2scan+rvv10 (spin) | 500 | Mo4O12 | 12.693 | 10 | −208.95015 |  | 0.0631 |
| VASP | r2scan+rvv10 | 600 | Mo4O12 | 12.359 | 8 | −208.99247 | −0.015 | 0.0135 |
| VASP | r2scan+rvv10 | 600 | Mo4O12 | 12.359 | 32 | −209.00027 | −0.042 | 0.0364 |
| VASP | r2scan+rvv10 (spin) | 500 | Li2O1 | 7.961 | 16 | −19.90133 |  | 0.0000 |
| VASP | r2scan+rvv10 | 600 | Li2O1 | 7.968 | 10 | −19.90801 | 0.002 | 0.0000 |
| VASP | r2scan+rvv10 | 600 | Li2O1 | 7.968 | 35 | −19.90823 | 0.003 | 0.0000 |
| VASP | r2scan+rvv10 (spin) | 500 | Li2Sr1Sn1 | 22.928 | 8 | −54.19471 |  | 0.0000 |
| VASP | r2scan+rvv10 | 600 | Li2Sr1Sn1 | 22.754 | 10 | −54.24043 | −0.005 | 0.0000 |
| VASP | r2scan+rvv10 | 600 | Li2Sr1Sn1 | 22.754 | 56 | −54.25220 | −0.029 | 0.0000 |
| VASP | r2scan+rvv10 (spin) | 500 | Sr3Sn1O1 | 27.377 | 6 | −97.36746 |  | 0.0000 |
| VASP | r2scan+rvv10 | 600 | Sr3Sn1O1 | 26.921 | 8 | −97.41627 | 0.008 | 0.0000 |
| VASP | r2scan+rvv10 | 600 | Sr3Sn1O1 | 26.921 | 28 | −97.44137 | −0.015 | 0.0000 |
| VASP | r2scan+rvv10 (spin) | 500 | Mo1 | 15.892 | 20 | −26.58680 |  | 0.0000 |
| VASP | r2scan+rvv10 | 600 | Mo1 | 15.582 | 56 | −26.61728 | 0.386 | 0.0000 |
| VASP | r2scan+rvv10 (spin) | 500 | Mo1 | 15.582 | 104 | −26.62213 |  | 0.0000 |
| VASP | r2scan+rvv10 | 500 | Mo1 | 15.582 | 104 | −26.62213 |  | 0.0000 |
| VASP | r2scan+rvv10 | 600 | Mo1 | 15.582 | 256 | −26.64450 | −0.410 | 0.0000 |
